# A search for the easiest hydrolysis for F3-1: Zn5SbSe4SCl3

Its self-consistent runs, the preliminary ones and those for corrections included. Energies and band edges depend on the cutoff and k-points, and different programs and functionals share no zero
| Program | Functional | Cutoff (eV) | Cell | Å³/atom | k-points | Energy (eV) | Pressure (GPa) | Largest force (eV/Å) |
| --- | --- | --- | --- | --- | --- | --- | --- | --- |
| VASP | r2scan+rvv10 (spin) | 500 | Zn2Cl4 | 25.103 | 9 | −48.35465 |  | 0.0383 |
| VASP | r2scan+rvv10 | 600 | Zn2Cl4 | 23.543 | 6 | −48.38713 | 0.011 | 0.0022 |
| VASP | r2scan+rvv10 | 600 | Zn2Cl4 | 23.543 | 24 | −48.38867 | 0.083 | 0.0031 |
| VASP | r2scan+rvv10 (spin) | 500 | Zn1S1 | 19.557 | 10 | −18.26099 |  | 0.0000 |
| VASP | r2scan+rvv10 | 600 | Zn1S1 | 19.424 | 8 | −18.22791 | 0.002 | 0.0000 |
| VASP | r2scan+rvv10 | 600 | Zn1S1 | 19.424 | 29 | −18.27162 | −0.168 | 0.0000 |
| VASP | r2scan+rvv10 (spin) | 500 | Sb8Se12 | 29.116 | 8 | −378.35969 |  | 0.1003 |
| VASP | r2scan+rvv10 | 600 | Sb8Se12 | 28.109 | 4 | −378.30953 | −0.009 | 0.0081 |
| VASP | r2scan+rvv10 | 600 | Sb8Se12 | 28.109 | 15 | −378.35303 | −0.016 | 0.0718 |
| VASP | r2scan+rvv10 (spin) | 500 | Zn1Se1 | 22.706 | 10 | −24.29481 |  | 0.0000 |
| VASP | r2scan+rvv10 | 600 | Zn1Se1 | 22.578 | 8 | −24.25036 | −0.082 | 0.0000 |
| VASP | r2scan+rvv10 | 600 | Zn1Se1 | 22.578 | 22 | −24.31067 | −0.238 | 0.0000 |
| VASP | r2scan+rvv10 | 600 | O1H2 | 650.000 | 1 | −15.06425 | −0.002 | 0.0013 |
| VASP | r2scan+rvv10 | 600 | O1H2 | 650.000 | 1 | −15.06426 | −0.002 | 0.0012 |
| VASP | r2scan+rvv10 | 600 | Se1H2 | 650.000 | 1 | −20.67330 | −0.001 | 0.0005 |
| VASP | r2scan+rvv10 | 600 | Se1H2 | 650.000 | 1 | −20.67330 | −0.001 | 0.0004 |
| VASP | r2scan+rvv10 (spin) | 500 | Cl4H4O4Zn4 | 13.625 | 11 | −115.77584 |  | 0.1086 |
| VASP | r2scan+rvv10 | 600 | Cl4H4O4Zn4 | 13.304 | 8 | −115.81793 | 0.056 | 0.0153 |
| VASP | r2scan+rvv10 | 600 | Cl4H4O4Zn4 | 13.304 | 33 | −115.81835 | 0.078 | 0.0165 |
| VASP | r2scan+rvv10 (spin) | 500 | Zn12Cl24 | 26.457 | 4 | −289.82861 |  | 0.0721 |
| VASP | r2scan+rvv10 | 600 | Zn12Cl24 | 23.928 | 3 | −290.22996 | 0.005 | 0.0191 |
| VASP | r2scan+rvv10 | 600 | Zn12Cl24 | 23.928 | 11 | −290.23431 | 0.042 | 0.0180 |
| VASP | r2scan+rvv10 (spin) | 500 | Zn5Se4S1 | 22.088 | 5 | −115.35678 |  | 0.0807 |
| VASP | r2scan+rvv10 | 600 | Zn5Se4S1 | 21.875 | 4 | −115.29045 | −0.047 | 0.0010 |
| VASP | r2scan+rvv10 | 600 | Zn5Se4S1 | 21.875 | 16 | −115.43449 | −0.145 | 0.0168 |
